# More states and competing phases in DFT: Si3Ge3C10Se2S2N20F20

DFT here is VASP in r²SCAN+rVV10.

Ge3F8, as DFT relaxed it:
P21/c; a 4.833, b 5.025, c 12.536, α 90.0, β 111.7, γ 90.0
Ge 4e 0.629 0.409 0.168
Ge 2a 0.000 0.000 0.000
F 4e 0.218 0.306 0.058
F 4e 0.666 0.187 0.963
F 4e 0.015 0.061 0.861
F 4e 0.588 0.080 0.248
Ge has 3 or 6 F at 1.77–2.02 Å.

The relaxation of Ge3F8 on the coarser k-mesh, printed by the script:
step   energy/eV  volume/Å³  force/(eV/Å)  pressure/GPa  cycles
   1  -178.54709     310.89         0.167        -0.269      30
   2  -178.61077    304.711         0.176        -0.772      13
   3  -178.68681    294.657        0.1812        -0.107      13
   4  -178.71316    286.347         0.119         0.483      13
   5  -178.70029    280.819        0.0667         0.691      11
   6  -178.70548    280.608        0.0411         0.565      12
   7  -178.71439    282.932        0.0267         0.513      12

VASP's OSZICAR for Ge3F8, on the final 5×5×2 k-mesh:
       N       E                     dE             d eps       ncg     rms          rms(c)
DAV:   1    -0.178702173922E+03   -0.17870E+03   -0.38329E+00  6184   0.248E+01    0.184E+00
DAV:   2    -0.178717668660E+03   -0.15495E-01   -0.62659E-01  7240   0.878E+00    0.261E+00
DAV:   3    -0.178722866487E+03   -0.51978E-02   -0.35737E-02  7032   0.151E+00    0.257E+00
DAV:   4    -0.178722048585E+03    0.81790E-03   -0.48171E-03  6752   0.194E+00    0.265E+00
DAV:   5    -0.178728941260E+03   -0.68927E-02   -0.36975E-02  6344   0.579E+00    0.322E+00
DAV:   6    -0.178957077320E+03   -0.22814E+00   -0.11557E+00  6184   0.307E+01    0.109E+01
DAV:   7    -0.178846920204E+03    0.11016E+00   -0.21074E-01  6224   0.120E+01    0.778E+00
DAV:   8    -0.178816114974E+03    0.30805E-01   -0.26274E-02  7008   0.312E+00    0.697E+00
DAV:   9    -0.178844679838E+03   -0.28565E-01   -0.20431E-02  6712   0.364E+00    0.803E+00
DAV:  10    -0.178764650064E+03    0.80030E-01   -0.10368E-01  6168   0.104E+01    0.507E+00
DAV:  11    -0.178709071319E+03    0.55579E-01   -0.34826E-01  6360   0.168E+01    0.496E-01
DAV:  12    -0.178716378960E+03   -0.73076E-02   -0.71203E-02  6608   0.182E+00    0.127E+00
DAV:  13    -0.178716619466E+03   -0.24051E-03   -0.33844E-03  7440   0.887E-01    0.142E+00
DAV:  14    -0.178716637463E+03   -0.17997E-04   -0.48892E-04  6400   0.195E-01    0.134E+00
DAV:  15    -0.178717482459E+03   -0.84500E-03   -0.36855E-03  6200   0.183E+00    0.137E+00
DAV:  16    -0.178719876739E+03   -0.23943E-02   -0.55288E-03  6600   0.174E+00    0.162E+00
DAV:  17    -0.178718686849E+03    0.11899E-02   -0.17542E-03  6632   0.101E+00    0.131E+00
DAV:  18    -0.178717561422E+03    0.11254E-02   -0.12983E-03  6456   0.993E-01    0.997E-01
DAV:  19    -0.178716349005E+03    0.12124E-02   -0.30883E-03  6360   0.167E+00    0.506E-01
DAV:  20    -0.178716105494E+03    0.24351E-03   -0.14312E-03  6768   0.889E-01    0.245E-01
DAV:  21    -0.178716144174E+03   -0.38680E-04   -0.40173E-04  6984   0.137E-01    0.209E-01
DAV:  22    -0.178716119184E+03    0.24990E-04   -0.27630E-05  3832   0.164E-01    0.162E-01
DAV:  23    -0.178716101613E+03    0.17571E-04   -0.17260E-05  3640   0.752E-02    0.177E-01
DAV:  24    -0.178716071548E+03    0.30065E-04   -0.21275E-05  3440   0.139E-01    0.222E-01
DAV:  25    -0.178716066192E+03    0.53560E-05   -0.38358E-05  5384   0.906E-02
   1 F= -.17871607E+03 E0= -.17871607E+03  d E =-.484448E-22

GeF3, as DFT relaxed it:
P-1; a 3.786, b 7.383, c 7.896, α 100.3, β 103.0, γ 103.8
Ge 2i 0.496 0.754 0.245
Ge 2i 0.627 0.756 0.752
F 2i 0.429 0.302 0.542
F 2i 0.419 0.808 0.033
F 2i 0.998 0.757 0.245
F 2i 0.336 0.996 0.650
F 2i 0.858 0.381 0.328
F 2i 0.669 0.496 0.859
Ge has 1 or 6 F at 1.77–1.89 Å.

The relaxation of GeF3 on the coarser k-mesh, printed by the script:
step   energy/eV  volume/Å³  force/(eV/Å)  pressure/GPa  cycles
   1  -125.75898    226.368        0.3052         0.417       8
   2   -125.7719    221.866        0.2847         1.009      13
   3   -125.9131    219.369        0.2111         0.974      13
   4  -126.04603    216.804        0.2154         0.938      13
   5  -126.16303    214.383        0.2458         0.876      13
   6  -126.27016    212.265        0.2437         0.801      12
   7   -126.3302    211.086        0.2401         0.495      11
   8  -126.37579    212.401        0.2521        -0.188      11
   9  -126.39556    211.318        0.4338        -0.856      13
  10  -126.40999    210.824         0.302        -0.274      11
  11  -126.45669    208.214        0.2501         -1.02      12
  12  -126.48361    204.078         0.316        -0.521      11
  13  -126.49454    201.215        0.2965         0.477      12
  14  -126.50759    203.017        0.3104         -0.07      12
  15  -126.51221    203.275         0.082        -0.269      10
  16  -126.51356    201.581        0.1059         0.021      12
  17  -126.51615    201.617        0.0843          0.13      12
  18  -126.51693    201.713        0.0437          0.14      10
  19  -126.51714    202.647        0.0402        -0.039      12
  20  -126.51773    202.369        0.0107        -0.017      11

VASP's OSZICAR for GeF3, on the final 7×4×3 k-mesh:
       N       E                     dE             d eps       ncg     rms          rms(c)
DAV:   1    -0.126519387930E+03   -0.12652E+03   -0.28043E+00 10880   0.234E+01    0.181E+00
DAV:   2    -0.126518931063E+03    0.45687E-03   -0.40834E-01 12580   0.813E+00    0.234E+00
DAV:   3    -0.126520823310E+03   -0.18922E-02   -0.29341E-02 12109   0.147E+00    0.212E+00
DAV:   4    -0.126520173468E+03    0.64984E-03   -0.12834E-02 11084   0.260E+00    0.110E+00
DAV:   5    -0.126518342965E+03    0.18305E-02   -0.56984E-03 12888   0.128E+00    0.379E-01
DAV:   6    -0.126517754573E+03    0.58839E-03   -0.26304E-03 13212   0.970E-01    0.191E-01
DAV:   7    -0.126517834150E+03   -0.79578E-04   -0.89530E-04 12740   0.237E-01    0.138E-01
DAV:   8    -0.126517799101E+03    0.35049E-04   -0.58523E-05 11980   0.264E-01    0.839E-02
DAV:   9    -0.126517773904E+03    0.25197E-04   -0.95593E-05 11972   0.239E-01    0.227E-02
DAV:  10    -0.126517779990E+03   -0.60856E-05   -0.64135E-05 10460   0.622E-02    0.329E-02
DAV:  11    -0.126517779977E+03    0.12893E-07   -0.23031E-06  5300   0.178E-02
   1 F= -.12651778E+03 E0= -.12651778E+03  d E =-.134333E-24

Ge5F12, as DFT relaxed it:
P21/c; a 8.316, b 7.555, c 7.661, α 90.0, β 93.8, γ 90.0
Ge 4e 0.299 0.561 0.882
Ge 2b 0.500 0.000 0.000
Ge 4e 0.100 0.137 0.828
F 4e 0.164 0.061 0.618
F 4e 0.453 0.865 0.816
F 4e 0.360 0.166 0.911
F 4e 0.125 0.788 0.340
F 4e 0.151 0.120 0.266
F 4e 0.334 0.897 0.111
Ge has 2 to 6 F at 1.76–2.14 Å.

The relaxation of Ge5F12 on the coarser k-mesh, printed by the script:
step   energy/eV  volume/Å³  force/(eV/Å)  pressure/GPa  cycles
   1  -281.07623    526.595        0.1532        -0.936      12
   2  -281.15786    516.133        0.1626        -0.541      14
   3  -281.25878    499.403        0.1213        -0.348      13
   4  -281.31212    481.913        0.1034         0.066      17
   5  -281.31448    478.517        0.0481         0.058      13
   6  -281.31913    480.701        0.0304         0.086      12
   7  -281.31481    484.989        0.0397        -0.119      14
   8  -281.31985     482.38        0.0113        -0.158      13
   9  -281.32045    480.263        0.0177         0.043      12

VASP's OSZICAR for Ge5F12, on the final 3×3×3 k-mesh:
       N       E                     dE             d eps       ncg     rms          rms(c)
DAV:   1    -0.281299826925E+03   -0.28130E+03   -0.59163E+00  5159   0.244E+01    0.213E+00
DAV:   2    -0.281320081633E+03   -0.20255E-01   -0.10348E+00  5992   0.976E+00    0.272E+00
DAV:   3    -0.281327574567E+03   -0.74929E-02   -0.99788E-02  5776   0.221E+00    0.240E+00
DAV:   4    -0.281319040909E+03    0.85337E-02   -0.67816E-02  5304   0.577E+00    0.110E+00
DAV:   5    -0.281319603104E+03   -0.56220E-03   -0.23407E-02  5792   0.211E+00    0.368E-01
DAV:   6    -0.281318395082E+03    0.12080E-02   -0.40150E-03  6096   0.128E+00    0.205E-01
DAV:   7    -0.281318198034E+03    0.19705E-03   -0.23020E-03  6960   0.666E-01    0.183E-01
DAV:   8    -0.281318295771E+03   -0.97737E-04   -0.16945E-03  6424   0.230E-01    0.132E-01
DAV:   9    -0.281318277884E+03    0.17888E-04   -0.16374E-04  4016   0.988E-02    0.736E-02
DAV:  10    -0.281318227759E+03    0.50125E-04   -0.29565E-05  3216   0.158E-01    0.316E-02
DAV:  11    -0.281318213825E+03    0.13935E-04   -0.29287E-05  2912   0.123E-01    0.144E-02
DAV:  12    -0.281318221438E+03   -0.76132E-05   -0.25737E-05  2848   0.621E-02
   1 F= -.28131822E+03 E0= -.28131822E+03  d E =-.631483E-30

Ge7F16, as DFT relaxed it:
Cc; a 17.767, b 7.418, c 10.048, α 90.0, β 90.0, γ 90.0
Ge 4a 0.147 0.913 0.968
Ge 4a 0.436 0.832 0.399
Ge 4a 0.082 0.647 0.591
Ge 4a 0.218 0.441 0.802
Ge 4a 0.366 0.391 0.536
Ge 4a 0.293 0.931 0.691
Ge 4a 0.001 0.824 0.252
F 4a 0.081 0.956 0.206
F 4a 0.439 0.507 0.192
F 4a 0.059 0.643 0.310
F 4a 0.500 0.226 0.085
F 4a 0.500 0.427 0.414
F 4a 0.418 0.196 0.292
F 4a 0.226 0.010 0.348
F 4a 0.156 0.644 0.740
F 4a 0.150 0.829 0.519
F 4a 0.141 0.477 0.515
F 4a 0.288 0.495 0.649
F 4a 0.381 0.978 0.505
F 4a 0.229 0.116 0.595
F 4a 0.346 0.136 0.752
F 4a 0.273 0.621 0.891
F 4a 0.370 0.635 0.460
Ge has 2 to 6 F at 1.79–2.21 Å.

The relaxation of Ge7F16 on the coarser k-mesh, printed by the script:
step   energy/eV  volume/Å³  force/(eV/Å)  pressure/GPa  cycles
   1  -383.83958    686.825        0.2251        -0.883      13
   2  -383.89973    673.179        0.2089        -0.027      12
   3  -383.92774    667.828        0.0406        -0.379      14
   4  -383.93886    663.299         0.075        -0.173      13
   5  -383.94019    664.078        0.0257        -0.326      13
   6  -383.94339     662.22         0.024        -0.109      22

VASP's OSZICAR for Ge7F16, on the final 4×3×3 k-mesh:
       N       E                     dE             d eps       ncg     rms          rms(c)
DAV:   1    -0.383907082105E+03   -0.38391E+03   -0.78782E+00 13296   0.247E+01    0.225E+00
DAV:   2    -0.383944095019E+03   -0.37013E-01   -0.13610E+00 15896   0.964E+00    0.292E+00
DAV:   3    -0.383957092668E+03   -0.12998E-01   -0.15140E-01 14880   0.241E+00    0.260E+00
DAV:   4    -0.383942613572E+03    0.14479E-01   -0.67600E-02 13656   0.624E+00    0.162E+00
DAV:   5    -0.383946990701E+03   -0.43771E-02   -0.57458E-02 14592   0.217E+00    0.719E-01
DAV:   6    -0.383944440433E+03    0.25503E-02   -0.85055E-03 14912   0.196E+00    0.474E-01
DAV:   7    -0.383943316873E+03    0.11236E-02   -0.27295E-03 15160   0.112E+00    0.296E-01
DAV:   8    -0.383942934951E+03    0.38192E-03   -0.17531E-03 14552   0.772E-01    0.119E-01
DAV:   9    -0.383943051248E+03   -0.11630E-03   -0.20881E-03 15840   0.291E-01    0.134E-01
DAV:  10    -0.383943093212E+03   -0.41963E-04   -0.52010E-04 10840   0.127E-01    0.132E-01
DAV:  11    -0.383943086008E+03    0.72042E-05   -0.14283E-05  6280   0.345E-02
   1 F= -.38394309E+03 E0= -.38394309E+03  d E =-.207508E-30

GeF2, as DFT relaxed it:
P212121; a 4.452, b 5.107, c 8.004, α 90.0, β 90.0, γ 90.0
Ge 4a 0.250 0.995 0.626
F 4a 0.430 0.768 0.785
F 4a 0.959 0.090 0.971
Ge has 3 F at 1.85–2.11 Å.

The relaxation of GeF2 on the coarser k-mesh, printed by the script:
step   energy/eV  volume/Å³  force/(eV/Å)  pressure/GPa  cycles
   1  -102.41257    206.769        0.1735        -0.963       9
   2  -102.44836    202.661        0.1808        -0.749      13
   3  -102.51769     192.75        0.1504        -0.367      11
   4  -102.54576    187.413        0.1503          0.05      11
   5  -102.55631    183.041        0.0881         0.237      12
   6  -102.55778     181.57        0.0218         0.027      12
   7  -102.55874    181.949        0.0145        -0.011      11

VASP's OSZICAR for GeF2, on the final 5×5×3 k-mesh:
       N       E                     dE             d eps       ncg     rms          rms(c)
DAV:   1    -0.102557596671E+03   -0.10256E+03   -0.22107E+00  3936   0.232E+01    0.130E+00
DAV:   2    -0.102556790407E+03    0.80626E-03   -0.24041E-01  4456   0.969E+00    0.101E+00
DAV:   3    -0.102559311509E+03   -0.25211E-02   -0.44040E-02  4296   0.194E+00    0.627E-01
DAV:   4    -0.102559305774E+03    0.57353E-05   -0.60253E-03  4336   0.939E-01    0.168E-01
DAV:   5    -0.102559306771E+03   -0.99758E-06   -0.97545E-04  4160   0.451E-01    0.574E-02
DAV:   6    -0.102559272145E+03    0.34626E-04   -0.23725E-04  4336   0.230E-01    0.193E-02
DAV:   7    -0.102559263382E+03    0.87630E-05   -0.34442E-05  3728   0.856E-02    0.915E-03
DAV:   8    -0.102559257242E+03    0.61394E-05   -0.36332E-06  2040   0.303E-02    0.318E-03
DAV:   9    -0.102559257207E+03    0.35578E-07   -0.36479E-06  1936   0.404E-02
   1 F= -.10255926E+03 E0= -.10255926E+03  d E =-.239767E-16

S, as DFT relaxed it:
Fddd (origin choice 1); a 10.340, b 12.677, c 24.395, α 90.0, β 90.0, γ 90.0
S 32h 0.730 0.671 0.824
S 32h 0.081 0.141 0.878
S 32h 0.159 0.091 0.951
S 32h 0.660 0.215 0.505
S has 2 neighbours at 2.05–2.06 Å.

The relaxation of S on the coarser k-mesh, printed by the script:
step   energy/eV  volume/Å³  force/(eV/Å)  pressure/GPa  cycles
   1  -249.81132    952.015        0.0901        -0.701       8
   2  -249.91487    933.099        0.0936        -0.644       9
   3  -250.08142    902.267        0.0889        -0.557      10
   4  -250.23432    870.723        0.0766        -0.419       9
   5  -250.34885    839.853        0.0653        -0.227       9
   6  -250.40519    812.418        0.0422        -0.004       9
   7  -250.41202    799.445        0.0043         0.098       9

VASP's OSZICAR for S, on the final 5×5×3 k-mesh:
       N       E                     dE             d eps       ncg     rms          rms(c)
DAV:   1    -0.250441303279E+03   -0.25044E+03   -0.55577E+00  6648   0.713E+00    0.424E+00
DAV:   2    -0.250413966860E+03    0.27336E-01   -0.17685E-01  7520   0.123E+00    0.279E+00
DAV:   3    -0.250413374281E+03    0.59258E-03   -0.94283E-02  7328   0.708E-01    0.255E-01
DAV:   4    -0.250411874958E+03    0.14993E-02   -0.15250E-02  6736   0.295E-01    0.192E-01
DAV:   5    -0.250411913531E+03   -0.38572E-04   -0.11652E-03  8142   0.809E-02    0.122E-01
DAV:   6    -0.250411913803E+03   -0.27285E-06   -0.12428E-04  7336   0.294E-02    0.391E-02
DAV:   7    -0.250411929039E+03   -0.15235E-04   -0.30852E-05  5664   0.152E-02    0.147E-02
DAV:   8    -0.250411927603E+03    0.14354E-05   -0.47881E-06  3648   0.653E-03
   1 F= -.25041193E+03 E0= -.25041193E+03  d E =-.283844E-12

Se2S, as DFT relaxed it:
C2; a 7.312, b 4.442, c 4.824, α 90.0, β 90.5, γ 90.0
Se 4c 0.885 0.102 0.175
S 2b 0.500 0.296 0.500
Se has 2 neighbours at 2.24–2.39 Å; S has 2 neighbours at 2.24 Å.

The relaxation of Se2S on the coarser k-mesh, printed by the script:
step  energy/eV  volume/Å³  force/(eV/Å)  pressure/GPa  cycles
   1  -35.95847     95.475        0.1874        -1.027       8
   2  -35.97332     93.576        0.1887        -0.952       9
   3  -36.02506     85.806        0.2195        -0.419      10
   4  -36.04849     79.121        0.2176         0.509      10
   5  -36.05159     78.312        0.0502         0.218       8
   6  -36.05124     78.237        0.0125          0.04       9
   7   -36.0518     78.345        0.0126        -0.012       8

VASP's OSZICAR for Se2S, on the final 6×6×5 k-mesh:
       N       E                     dE             d eps       ncg     rms          rms(c)
DAV:   1    -0.360528729333E+02   -0.36053E+02   -0.32973E-01  2688   0.339E+00    0.698E-01
DAV:   2    -0.360527647431E+02    0.10819E-03   -0.13232E-02  3496   0.616E-01    0.507E-01
DAV:   3    -0.360530726425E+02   -0.30790E-03   -0.19549E-03  3120   0.228E-01    0.175E-01
DAV:   4    -0.360531444995E+02   -0.71857E-04   -0.20925E-04  3488   0.800E-02    0.378E-02
DAV:   5    -0.360531450253E+02   -0.52583E-06   -0.27918E-05  3240   0.324E-02    0.113E-02
DAV:   6    -0.360531463726E+02   -0.13472E-05   -0.25175E-06  3392   0.796E-03    0.267E-03
DAV:   7    -0.360531464314E+02   -0.58811E-07   -0.35949E-07  2056   0.343E-03
   1 F= -.36053146E+02 E0= -.36053146E+02  d E =-.510917E-24

Ge2SeS3, as DFT relaxed it:
Cm; a 10.694, b 5.929, c 6.075, α 90.0, β 123.6, γ 90.0
Ge 4b 0.001 0.252 0.003
Se 2a 0.368 0.500 0.645
S 2a 0.133 0.500 0.935
S 2a 0.124 0.000 0.329
S 2a 0.374 0.000 0.085
Ge has 4 neighbours at 2.23–2.36 Å; Se has 2 neighbours at 2.36 Å; S has 2 neighbours at 2.23–2.24 Å.

The relaxation of Ge2SeS3 on the coarser k-mesh, printed by the script:
step  energy/eV  volume/Å³  force/(eV/Å)  pressure/GPa  cycles
   1  -66.41193    183.511        0.0883         -0.45      10
   2   -66.4302     179.86        0.0967        -0.343      10
   3  -66.47457    170.014        0.1061        -0.093      10
   4  -66.49487    162.988        0.0906         0.166      10
   5  -66.50285    159.449        0.0948          0.24       9
   6  -66.50391    157.483        0.0525         0.322      10
   7  -66.50749    159.012        0.0626         0.186      10
   8  -66.50727    161.833        0.0505        -0.103      10
   9  -66.50846    160.924        0.0087         0.016       9
  10  -66.50856    160.316        0.0216         0.068      10
  11  -66.50861    160.378        0.0038          0.07      10

VASP's OSZICAR for Ge2SeS3, on the final 5×5×5 k-mesh:
       N       E                     dE             d eps       ncg     rms          rms(c)
DAV:   1    -0.665198467023E+02   -0.66520E+02   -0.13565E+00  4272   0.127E+01    0.153E+00
DAV:   2    -0.665090478281E+02    0.10799E-01   -0.11358E-01  5016   0.515E+00    0.130E+00
DAV:   3    -0.665094212310E+02   -0.37340E-03   -0.12783E-02  4992   0.109E+00    0.792E-01
DAV:   4    -0.665098162496E+02   -0.39502E-03   -0.17348E-03  4280   0.402E-01    0.166E-01
DAV:   5    -0.665098113054E+02    0.49441E-05   -0.30744E-04  4968   0.150E-01    0.432E-02
DAV:   6    -0.665098059487E+02    0.53567E-05   -0.34932E-05  4632   0.606E-02    0.191E-02
DAV:   7    -0.665098040701E+02    0.18786E-05   -0.56254E-06  3344   0.151E-02    0.116E-02
DAV:   8    -0.665098051363E+02   -0.10662E-05   -0.13680E-06  2432   0.893E-03
   1 F= -.66509805E+02 E0= -.66509805E+02  d E =-.121230E-26

Ge2Se3S, as DFT relaxed it:
Cm; a 10.977, b 6.067, c 6.194, α 90.0, β 124.2, γ 90.0
Ge 4b 0.501 0.252 0.998
Se 2a 0.635 0.000 0.348
Se 2a 0.867 0.000 0.085
Se 2a 0.872 0.500 0.647
S 2a 0.625 0.500 0.925
Ge has 4 neighbours at 2.24–2.37 Å; Se has 2 neighbours at 2.37 Å; S has 2 neighbours at 2.24 Å.

The relaxation of Ge2Se3S on the coarser k-mesh, printed by the script:
step  energy/eV  volume/Å³  force/(eV/Å)  pressure/GPa  cycles
   1  -78.76846    199.097         0.098        -0.479      10
   2  -78.78961    195.136         0.104        -0.401      10
   3  -78.83985    185.169        0.1087        -0.189      10
   4  -78.87227    177.036        0.1139         0.042       9
   5  -78.88802    170.789        0.1123         0.314      11
   6  -78.89134    167.909        0.1298         0.388      10
   7  -78.89536    168.865        0.0401         0.176       9
   8  -78.89615    170.657        0.0212         0.008      12
   9  -78.89632    170.536        0.0156          0.02       9

VASP's OSZICAR for Ge2Se3S, on the final 5×5×5 k-mesh:
       N       E                     dE             d eps       ncg     rms          rms(c)
DAV:   1    -0.789057435057E+02   -0.78906E+02   -0.11601E+00  4288   0.123E+01    0.112E+00
DAV:   2    -0.788929802597E+02    0.12763E-01   -0.96679E-02  4880   0.449E+00    0.824E-01
DAV:   3    -0.788935546877E+02   -0.57443E-03   -0.19515E-02  4888   0.137E+00    0.470E-01
DAV:   4    -0.788939926523E+02   -0.43796E-03   -0.17788E-03  4384   0.290E-01    0.166E-01
DAV:   5    -0.788939844401E+02    0.82123E-05   -0.44738E-04  4664   0.244E-01    0.397E-02
DAV:   6    -0.788939785906E+02    0.58495E-05   -0.67182E-05  5192   0.679E-02    0.244E-02
DAV:   7    -0.788939739338E+02    0.46568E-05   -0.18819E-05  3320   0.236E-02    0.123E-02
DAV:   8    -0.788939739887E+02   -0.54872E-07   -0.21034E-06  2472   0.180E-02
   1 F= -.78893974E+02 E0= -.78893974E+02  d E =-.224905E-21

Ge2S5, as DFT relaxed it:
P-1; a 7.654, b 9.439, c 10.080, α 82.6, β 74.8, γ 89.3
Ge 2i 0.901 0.233 0.998
Ge 2i 0.844 0.539 0.791
Ge 2i 0.163 0.293 0.664
Ge 2i 0.711 0.218 0.725
S 2i 0.182 0.202 0.874
S 2i 0.123 0.526 0.654
S 2i 0.694 0.106 0.939
S 2i 0.975 0.177 0.581
S 2i 0.633 0.449 0.705
S 2i 0.784 0.449 0.013
S 2i 0.436 0.260 0.520
S 2i 0.926 0.158 0.216
S 2i 0.525 0.096 0.638
S 2i 0.814 0.777 0.797
Ge has 4 neighbours at 2.21–2.27 Å; S has 2 neighbours at 2.05–2.27 Å.

The relaxation of Ge2S5 on the coarser k-mesh, printed by the script:
step   energy/eV  volume/Å³  force/(eV/Å)  pressure/GPa  cycles
   1  -271.30365    740.494        0.2618        -0.174      10
   2  -271.35653    725.764         0.269        -0.021      11
   3  -271.47637    712.511        0.2514         0.111      10
   4  -271.62858    700.683        0.2108         0.227      10
   5  -271.75428    691.844        0.1594         0.358      10
   6  -271.83197    694.823         0.101         0.212      11
   7  -271.87626    688.243        0.0833         0.266      10
   8  -271.89137    694.387        0.0453         0.119      12
   9  -271.89436    696.623        0.0192         0.093      12

VASP's OSZICAR for Ge2S5, on the final 3×3×3 k-mesh:
       N       E                     dE             d eps       ncg     rms          rms(c)
DAV:   1    -0.271925995540E+03   -0.27193E+03   -0.56971E+00  5664   0.144E+01    0.338E+00
DAV:   2    -0.271921417560E+03    0.45780E-02   -0.46332E-01  6808   0.542E+00    0.281E+00
DAV:   3    -0.271922429637E+03   -0.10121E-02   -0.57595E-02  6216   0.199E+00    0.126E+00
DAV:   4    -0.271923329478E+03   -0.89984E-03   -0.13635E-02  7272   0.103E+00    0.336E-01
DAV:   5    -0.271923274675E+03    0.54803E-04   -0.13683E-03  7032   0.349E-01    0.228E-01
DAV:   6    -0.271923224728E+03    0.49948E-04   -0.54455E-04  6608   0.195E-01    0.494E-02
DAV:   7    -0.271923245939E+03   -0.21212E-04   -0.12835E-04  6464   0.117E-01    0.152E-02
DAV:   8    -0.271923246124E+03   -0.18419E-06   -0.91003E-06  2808   0.258E-02
   1 F= -.27192325E+03 E0= -.27192325E+03  d E =-.128516E-23
